# Carrier masses: Ba12Mg7Be2As6Cl24, polymorph F3

The nominal charges in Ba12Mg7Be2As6Cl24 are Ba +2, Mg +2, Be +2, As -3 and Cl -1.

Band edges (VASP, r²SCAN without spin–orbit coupling; interpolated by BoltzTraP2)
| State | Share that it stands for at 300 K | k-points | Valence top (eV) | Conduction bottom (eV) | Gap (eV) | Fit's miss at held-out points (meV) |
| --- | --- | --- | --- | --- | --- | --- |
| F3-1 | 1.00 | 122 | 3.467 | 5.575 | 2.109 | 2.2 |

Effective masses at 300 K and a net doping of 10¹⁷ per cm³, in mₑ (BoltzTraP2; the conductivity mass is the harmonic mean of three perpendicular axes; k and [u v w], a lattice direction within 8°, refer to the cell that was run, which may be oblique and unlike the conventional one, and directions in round brackets are Cartesian in its frame; ± is the largest change with a tenth of the k-points left out)
| State | Carriers | Edge's character in the run that relaxed the cell | Edge at k | Valleys there, with spin | Band's width (eV) | Conductivity mass | Lightest | Heaviest | Density-of-states mass |
| --- | --- | --- | --- | --- | --- | --- | --- | --- | --- |
| F3-1 | holes | As p 89% | (0, 0, 0.5) | 2 | 0.66 | 0.686 ± 0.002 | 0.27 along [1 1 0] | over 30 along (0.00, 0.00, 1.00) | 1.3 |
| F3-1 | electrons | Be p 25%, Ba d 23%, As d 13%, As p 13% | (0.5, 0, 0.5) | 2 | 0.31 | 2.33 ± 0.02 | 0.93 along (0.95, −0.30, 0.00) | over 30 along (0.00, 0.00, 1.00) | 2.7 |

The undoped crystal, with the gap for atoms at rest widened by 1.27 eV, as the dielectric-dependent hybrid of r²SCAN widens it
| State | T (K) | Gap (eV) | N_c (per cm³) | N_v (per cm³) | Carriers of each kind (per cm³) |
| --- | --- | --- | --- | --- | --- |
| F3-1 | 300 | 3.38 | 1.1×10²⁰ | 3.8×10¹⁹ | 2.5×10⁻⁹ |
| F3-1 | 600 | 3.38 | 2.3×10²⁰ | 8.2×10¹⁹ | 8.7×10⁵ |
| F3-1 | 900 | 3.38 | 3.5×10²⁰ | 1.4×10²⁰ | 7.4×10¹⁰ |

The doped crystal at 300 K with one time between collisions (none for a conductivity mass over 3, and no Hall factor across an axis with such a mass)
| State | Carriers | Hall factor at 10¹⁷, for a field along the lightest, middle and heaviest axes |
| --- | --- | --- |
| F3-1 | holes | none, none, 0.97 |

No mobility from the Boltzmann equation
For holes and electrons: It would need the static permittivity and the elastic constants of this cell from DFT.

Wall time and hardware
VASP, r²SCAN, the density and the bands at 122 k-points, with their fit; 51 atoms; 14669 s on 16 CPUs (AMD EPYC)
BoltzTraP2, four fits of the bands with their transport sums; 51 atoms; 12 s on 4 CPUs (AMD EPYC)
BoltzTraP2, one fit with the sums for the Hall factor; 51 atoms; 3 s on 16 CPUs (AMD EPYC)
